# Tests for magnetic moments: In4TeCl16

The nominal charges in In4TeCl16 are In +3, Te +4 and Cl -1.

Our DFT code, spin-polarised r²SCAN, polymorph S1, seeded moments: parallel (some lines and columns)
Crystal: 42 atoms, lattice volume = 1265.916 Å³
Starting moments: Σ|m| = 42 μB on 42 of 42 sites
SCF iter   1: F=-93594.237855 eV  dr2=2.37e1  M=1.015 μB ∫|m|=3.978 μB
SCF iter   2: F=-93606.359947 eV  dr2=5.64e0  M=0.000 μB ∫|m|=2.728 μB
SCF iter   9: F=-93608.241579 eV  dr2=1.59e-5  M=0.000 μB ∫|m|=0.194 μB
SCF iter  17: F=-93608.242445 eV  dr2=2.48e-11  M=0.000 μB ∫|m|=0.000 μB
SCF converged after 17 iterations
Magnetization: 0.0000 μB (180.0000 up, 180.0000 down)
Absolute magnetization: 0.0001 μB (∫|ρ↑−ρ↓|, with the PAW one-centre terms)
E sigma→0 (E₀):  -93608.242445 eV

Our DFT code, spin-polarised r²SCAN, polymorph S1, seeded moments: opposed 1 (some lines and columns)
Crystal: 42 atoms, lattice volume = 1265.916 Å³
Starting moments: Σ|m| = 42 μB on 42 of 42 sites
SCF iter   1: F=-93597.594517 eV  dr2=2.00e1  M=0.000 μB ∫|m|=5.385 μB
SCF iter   2: F=-93605.579925 eV  dr2=6.22e0  M=0.000 μB ∫|m|=4.170 μB
SCF iter  10: F=-93608.242301 eV  dr2=6.21e-6  M=0.000 μB ∫|m|=0.066 μB
SCF iter  18: F=-93608.242445 eV  dr2=9.95e-12  M=0.000 μB ∫|m|=0.000 μB
SCF converged after 18 iterations
Magnetization: 0.0000 μB (180.0000 up, 180.0000 down)
Absolute magnetization: 0.0001 μB (∫|ρ↑−ρ↓|, with the PAW one-centre terms)
E sigma→0 (E₀):  -93608.242445 eV

Our DFT code, spin-polarised r²SCAN, polymorph S1, seeded moments: opposed 2 (some lines and columns)
Crystal: 42 atoms, lattice volume = 1265.916 Å³
Starting moments: Σ|m| = 42 μB on 42 of 42 sites
SCF iter   1: F=-93597.592249 eV  dr2=2.01e1  M=0.000 μB ∫|m|=5.113 μB
SCF iter   2: F=-93605.642257 eV  dr2=6.21e0  M=0.000 μB ∫|m|=3.929 μB
SCF iter  10: F=-93608.242220 eV  dr2=1.41e-5  M=0.000 μB ∫|m|=0.083 μB
SCF iter  19: F=-93608.242445 eV  dr2=6.76e-12  M=0.000 μB ∫|m|=0.000 μB
SCF converged after 19 iterations
Magnetization: 0.0000 μB (180.0000 up, 180.0000 down)
Absolute magnetization: 0.0000 μB (∫|ρ↑−ρ↓|, with the PAW one-centre terms)
E sigma→0 (E₀):  -93608.242445 eV

Our DFT code, spin-polarised r²SCAN, polymorph S17, seeded moments: parallel (some lines and columns)
Crystal: 42 atoms, lattice volume = 1222.655 Å³
Starting moments: Σ|m| = 42 μB on 42 of 42 sites
SCF iter   1: F=-93596.660116 eV  dr2=2.11e1  M=0.574 μB ∫|m|=3.889 μB
SCF iter   2: F=-93605.643635 eV  dr2=6.49e0  M=0.000 μB ∫|m|=2.685 μB
SCF iter   9: F=-93608.010760 eV  dr2=5.63e-5  M=0.000 μB ∫|m|=0.195 μB
SCF iter  17: F=-93608.011646 eV  dr2=1.68e-10  M=0.000 μB ∫|m|=0.000 μB
SCF converged after 17 iterations
Magnetization: 0.0000 μB (180.0000 up, 180.0000 down)
Absolute magnetization: 0.0001 μB (∫|ρ↑−ρ↓|, with the PAW one-centre terms)
E sigma→0 (E₀):  -93608.011646 eV

Our DFT code, spin-polarised r²SCAN, polymorph S17, seeded moments: opposed 1 (some lines and columns)
Crystal: 42 atoms, lattice volume = 1222.655 Å³
Starting moments: Σ|m| = 42 μB on 42 of 42 sites
SCF iter   1: F=-93598.223181 eV  dr2=1.92e1  M=0.000 μB ∫|m|=5.265 μB
SCF iter   2: F=-93605.053907 eV  dr2=6.81e0  M=0.000 μB ∫|m|=4.064 μB
SCF iter  10: F=-93608.011566 eV  dr2=5.08e-6  M=0.000 μB ∫|m|=0.048 μB
SCF iter  18: F=-93608.011646 eV  dr2=9.25e-12  M=0.000 μB ∫|m|=0.000 μB
SCF converged after 18 iterations
Magnetization: 0.0000 μB (180.0000 up, 180.0000 down)
Absolute magnetization: 0.0001 μB (∫|ρ↑−ρ↓|, with the PAW one-centre terms)
E sigma→0 (E₀):  -93608.011646 eV

Our DFT code, spin-polarised r²SCAN, polymorph S17, seeded moments: opposed 2 (some lines and columns)
Crystal: 42 atoms, lattice volume = 1222.655 Å³
Starting moments: Σ|m| = 42 μB on 42 of 42 sites
SCF iter   1: F=-93598.312850 eV  dr2=1.92e1  M=0.000 μB ∫|m|=5.077 μB
SCF iter   2: F=-93605.082322 eV  dr2=6.81e0  M=0.000 μB ∫|m|=3.889 μB
SCF iter  10: F=-93608.011537 eV  dr2=8.77e-6  M=0.000 μB ∫|m|=0.056 μB
SCF iter  18: F=-93608.011646 eV  dr2=1.18e-11  M=0.000 μB ∫|m|=0.000 μB
SCF converged after 18 iterations
Magnetization: 0.0000 μB (180.0000 up, 180.0000 down)
Absolute magnetization: 0.0001 μB (∫|ρ↑−ρ↓|, with the PAW one-centre terms)
E sigma→0 (E₀):  -93608.011646 eV

Our DFT code, spin-polarised r²SCAN, polymorph S5, seeded moments: parallel (some lines and columns)
Crystal: 42 atoms, lattice volume = 1272.581 Å³
Starting moments: Σ|m| = 42 μB on 42 of 42 sites
SCF iter   1: F=-93594.142240 eV  dr2=2.37e1  M=1.040 μB ∫|m|=3.989 μB
SCF iter   2: F=-93606.408529 eV  dr2=5.59e0  M=0.000 μB ∫|m|=2.735 μB
SCF iter   9: F=-93608.257677 eV  dr2=1.48e-5  M=0.000 μB ∫|m|=0.194 μB
SCF iter  17: F=-93608.258543 eV  dr2=2.40e-11  M=0.000 μB ∫|m|=0.000 μB
SCF converged after 17 iterations
Magnetization: 0.0000 μB (180.0000 up, 180.0000 down)
Absolute magnetization: 0.0001 μB (∫|ρ↑−ρ↓|, with the PAW one-centre terms)
E sigma→0 (E₀):  -93608.258543 eV

Our DFT code, spin-polarised r²SCAN, polymorph S5, seeded moments: opposed 1 (some lines and columns)
Crystal: 42 atoms, lattice volume = 1272.581 Å³
Starting moments: Σ|m| = 42 μB on 42 of 42 sites
SCF iter   1: F=-93597.752198 eV  dr2=1.99e1  M=0.000 μB ∫|m|=5.344 μB
SCF iter   2: F=-93605.604668 eV  dr2=6.20e0  M=0.000 μB ∫|m|=4.158 μB
SCF iter  10: F=-93608.258362 eV  dr2=8.38e-6  M=0.000 μB ∫|m|=0.073 μB
SCF iter  18: F=-93608.258543 eV  dr2=1.26e-11  M=0.000 μB ∫|m|=0.000 μB
SCF converged after 18 iterations
Magnetization: 0.0000 μB (180.0000 up, 180.0000 down)
Absolute magnetization: 0.0001 μB (∫|ρ↑−ρ↓|, with the PAW one-centre terms)
E sigma→0 (E₀):  -93608.258543 eV

Our DFT code, spin-polarised r²SCAN, polymorph S5, seeded moments: opposed 2 (some lines and columns)
Crystal: 42 atoms, lattice volume = 1272.581 Å³
Starting moments: Σ|m| = 42 μB on 42 of 42 sites
SCF iter   1: F=-93597.728889 eV  dr2=2.00e1  M=0.000 μB ∫|m|=5.013 μB
SCF iter   2: F=-93605.679134 eV  dr2=6.18e0  M=0.000 μB ∫|m|=3.854 μB
SCF iter  10: F=-93608.258381 eV  dr2=6.25e-6  M=0.000 μB ∫|m|=0.071 μB
SCF iter  18: F=-93608.258543 eV  dr2=2.81e-11  M=0.000 μB ∫|m|=0.000 μB
SCF converged after 18 iterations
Magnetization: 0.0000 μB (180.0000 up, 180.0000 down)
Absolute magnetization: 0.0001 μB (∫|ρ↑−ρ↓|, with the PAW one-centre terms)
E sigma→0 (E₀):  -93608.258543 eV

Our DFT code, spin-polarised r²SCAN, polymorph S2, seeded moments: parallel (some lines and columns)
Crystal: 42 atoms, lattice volume = 1265.888 Å³
Starting moments: Σ|m| = 42 μB on 42 of 42 sites
SCF iter   1: F=-93594.059463 eV  dr2=2.38e1  M=1.032 μB ∫|m|=3.985 μB
SCF iter   2: F=-93606.357624 eV  dr2=5.63e0  M=0.000 μB ∫|m|=2.730 μB
SCF iter   9: F=-93608.230060 eV  dr2=1.54e-5  M=0.000 μB ∫|m|=0.194 μB
SCF iter  17: F=-93608.230926 eV  dr2=2.80e-11  M=0.000 μB ∫|m|=0.000 μB
SCF converged after 17 iterations
Magnetization: 0.0000 μB (180.0000 up, 180.0000 down)
Absolute magnetization: 0.0001 μB (∫|ρ↑−ρ↓|, with the PAW one-centre terms)
E sigma→0 (E₀):  -93608.230926 eV

Our DFT code, spin-polarised r²SCAN, polymorph S2, seeded moments: opposed 1 (some lines and columns)
Crystal: 42 atoms, lattice volume = 1265.888 Å³
Starting moments: Σ|m| = 42 μB on 42 of 42 sites
SCF iter   1: F=-93597.368739 eV  dr2=2.03e1  M=0.000 μB ∫|m|=5.299 μB
SCF iter   2: F=-93605.587035 eV  dr2=6.20e0  M=0.000 μB ∫|m|=4.099 μB
SCF iter  10: F=-93608.230724 eV  dr2=1.52e-5  M=0.000 μB ∫|m|=0.080 μB
SCF iter  18: F=-93608.230926 eV  dr2=1.45e-11  M=0.000 μB ∫|m|=0.000 μB
SCF converged after 18 iterations
Magnetization: 0.0000 μB (180.0000 up, 180.0000 down)
Absolute magnetization: 0.0001 μB (∫|ρ↑−ρ↓|, with the PAW one-centre terms)
E sigma→0 (E₀):  -93608.230926 eV

Our DFT code, spin-polarised r²SCAN, polymorph S2, seeded moments: opposed 2 (some lines and columns)
Crystal: 42 atoms, lattice volume = 1265.888 Å³
Starting moments: Σ|m| = 42 μB on 42 of 42 sites
SCF iter   1: F=-93597.415305 eV  dr2=2.03e1  M=0.000 μB ∫|m|=4.999 μB
SCF iter   2: F=-93605.646215 eV  dr2=6.19e0  M=0.000 μB ∫|m|=3.813 μB
SCF iter  10: F=-93608.230716 eV  dr2=1.22e-5  M=0.000 μB ∫|m|=0.082 μB
SCF iter  18: F=-93608.230926 eV  dr2=2.03e-11  M=0.000 μB ∫|m|=0.000 μB
SCF converged after 18 iterations
Magnetization: 0.0000 μB (180.0000 up, 180.0000 down)
Absolute magnetization: 0.0001 μB (∫|ρ↑−ρ↓|, with the PAW one-centre terms)
E sigma→0 (E₀):  -93608.230926 eV

Our DFT code, spin-polarised r²SCAN, polymorph S3, seeded moments: parallel (some lines and columns)
Crystal: 42 atoms, lattice volume = 1264.716 Å³
Starting moments: Σ|m| = 42 μB on 42 of 42 sites
SCF iter   1: F=-93593.995325 eV  dr2=2.39e1  M=1.046 μB ∫|m|=3.989 μB
SCF iter   2: F=-93606.361063 eV  dr2=5.63e0  M=0.000 μB ∫|m|=2.731 μB
SCF iter   9: F=-93608.234196 eV  dr2=1.48e-5  M=0.000 μB ∫|m|=0.194 μB
SCF iter  17: F=-93608.235062 eV  dr2=2.52e-11  M=0.000 μB ∫|m|=0.000 μB
SCF converged after 17 iterations
Magnetization: 0.0000 μB (180.0000 up, 180.0000 down)
Absolute magnetization: 0.0001 μB (∫|ρ↑−ρ↓|, with the PAW one-centre terms)
E sigma→0 (E₀):  -93608.235062 eV

Our DFT code, spin-polarised r²SCAN, polymorph S3, seeded moments: opposed 1 (some lines and columns)
Crystal: 42 atoms, lattice volume = 1264.716 Å³
Starting moments: Σ|m| = 42 μB on 42 of 42 sites
SCF iter   1: F=-93597.482769 eV  dr2=2.01e1  M=-0.000 μB ∫|m|=5.292 μB
SCF iter   2: F=-93605.562709 eV  dr2=6.23e0  M=0.000 μB ∫|m|=4.083 μB
SCF iter  10: F=-93608.234896 eV  dr2=1.16e-5  M=0.000 μB ∫|m|=0.071 μB
SCF iter  18: F=-93608.235062 eV  dr2=1.92e-11  M=0.000 μB ∫|m|=0.000 μB
SCF converged after 18 iterations
Magnetization: 0.0000 μB (180.0000 up, 180.0000 down)
Absolute magnetization: 0.0001 μB (∫|ρ↑−ρ↓|, with the PAW one-centre terms)
E sigma→0 (E₀):  -93608.235062 eV

Our DFT code, spin-polarised r²SCAN, polymorph S3, seeded moments: opposed 2 (some lines and columns)
Crystal: 42 atoms, lattice volume = 1264.716 Å³
Starting moments: Σ|m| = 42 μB on 42 of 42 sites
SCF iter   1: F=-93597.460388 eV  dr2=2.02e1  M=0.000 μB ∫|m|=5.001 μB
SCF iter   2: F=-93605.631107 eV  dr2=6.21e0  M=0.000 μB ∫|m|=3.809 μB
SCF iter  10: F=-93608.234944 eV  dr2=7.30e-6  M=0.000 μB ∫|m|=0.059 μB
SCF iter  18: F=-93608.235062 eV  dr2=2.51e-11  M=0.000 μB ∫|m|=0.000 μB
SCF converged after 18 iterations
Magnetization: 0.0000 μB (180.0000 up, 180.0000 down)
Absolute magnetization: 0.0001 μB (∫|ρ↑−ρ↓|, with the PAW one-centre terms)
E sigma→0 (E₀):  -93608.235062 eV

Our DFT code, spin-polarised r²SCAN, polymorph S4, seeded moments: parallel (some lines and columns)
Crystal: 42 atoms, lattice volume = 1265.318 Å³
Starting moments: Σ|m| = 42 μB on 42 of 42 sites
SCF iter   1: F=-93593.953794 eV  dr2=2.39e1  M=1.054 μB ∫|m|=3.988 μB
SCF iter   2: F=-93606.368083 eV  dr2=5.61e0  M=0.000 μB ∫|m|=2.729 μB
SCF iter   9: F=-93608.227826 eV  dr2=1.49e-5  M=0.000 μB ∫|m|=0.194 μB
SCF iter  17: F=-93608.228690 eV  dr2=2.29e-11  M=0.000 μB ∫|m|=0.000 μB
SCF converged after 17 iterations
Magnetization: 0.0000 μB (180.0000 up, 180.0000 down)
Absolute magnetization: 0.0001 μB (∫|ρ↑−ρ↓|, with the PAW one-centre terms)
E sigma→0 (E₀):  -93608.228690 eV

Our DFT code, spin-polarised r²SCAN, polymorph S4, seeded moments: opposed 1 (some lines and columns)
Crystal: 42 atoms, lattice volume = 1265.318 Å³
Starting moments: Σ|m| = 42 μB on 42 of 42 sites
SCF iter   1: F=-93597.425846 eV  dr2=2.02e1  M=0.000 μB ∫|m|=5.312 μB
SCF iter   2: F=-93605.574499 eV  dr2=6.21e0  M=0.000 μB ∫|m|=4.102 μB
SCF iter  10: F=-93608.228513 eV  dr2=1.37e-5  M=0.000 μB ∫|m|=0.074 μB
SCF iter  18: F=-93608.228690 eV  dr2=1.70e-11  M=0.000 μB ∫|m|=0.000 μB
SCF converged after 18 iterations
Magnetization: 0.0000 μB (180.0000 up, 180.0000 down)
Absolute magnetization: 0.0001 μB (∫|ρ↑−ρ↓|, with the PAW one-centre terms)
E sigma→0 (E₀):  -93608.228690 eV

Our DFT code, spin-polarised r²SCAN, polymorph S4, seeded moments: opposed 2 (some lines and columns)
Crystal: 42 atoms, lattice volume = 1265.318 Å³
Starting moments: Σ|m| = 42 μB on 42 of 42 sites
SCF iter   1: F=-93596.493147 eV  dr2=2.12e1  M=-0.000 μB ∫|m|=5.015 μB
SCF iter   2: F=-93605.805916 eV  dr2=5.99e0  M=0.000 μB ∫|m|=3.773 μB
SCF iter  10: F=-93608.228478 eV  dr2=1.78e-5  M=0.000 μB ∫|m|=0.086 μB
SCF iter  18: F=-93608.228690 eV  dr2=6.34e-12  M=0.000 μB ∫|m|=0.000 μB
SCF converged after 18 iterations
Magnetization: 0.0000 μB (180.0000 up, 180.0000 down)
Absolute magnetization: 0.0001 μB (∫|ρ↑−ρ↓|, with the PAW one-centre terms)
E sigma→0 (E₀):  -93608.228690 eV

Our DFT code, spin-polarised r²SCAN, polymorph S6, seeded moments: parallel (some lines and columns)
Crystal: 42 atoms, lattice volume = 1263.890 Å³
Starting moments: Σ|m| = 42 μB on 42 of 42 sites
SCF iter   1: F=-93593.921853 eV  dr2=2.39e1  M=1.053 μB ∫|m|=3.989 μB
SCF iter   2: F=-93606.358053 eV  dr2=5.61e0  M=0.000 μB ∫|m|=2.728 μB
SCF iter   9: F=-93608.220731 eV  dr2=1.59e-5  M=0.000 μB ∫|m|=0.194 μB
SCF iter  17: F=-93608.221598 eV  dr2=2.76e-11  M=0.000 μB ∫|m|=0.000 μB
SCF converged after 17 iterations
Magnetization: 0.0000 μB (180.0000 up, 180.0000 down)
Absolute magnetization: 0.0001 μB (∫|ρ↑−ρ↓|, with the PAW one-centre terms)
E sigma→0 (E₀):  -93608.221598 eV

Our DFT code, spin-polarised r²SCAN, polymorph S6, seeded moments: opposed 1 (some lines and columns)
Crystal: 42 atoms, lattice volume = 1263.890 Å³
Starting moments: Σ|m| = 42 μB on 42 of 42 sites
SCF iter   1: F=-93597.563595 eV  dr2=2.00e1  M=0.000 μB ∫|m|=5.333 μB
SCF iter   2: F=-93605.547912 eV  dr2=6.24e0  M=0.000 μB ∫|m|=4.122 μB
SCF iter  10: F=-93608.221480 eV  dr2=7.14e-6  M=0.000 μB ∫|m|=0.059 μB
SCF iter  18: F=-93608.221598 eV  dr2=9.42e-12  M=0.000 μB ∫|m|=0.000 μB
SCF converged after 18 iterations
Magnetization: 0.0000 μB (180.0000 up, 180.0000 down)
Absolute magnetization: 0.0000 μB (∫|ρ↑−ρ↓|, with the PAW one-centre terms)
E sigma→0 (E₀):  -93608.221598 eV

Our DFT code, spin-polarised r²SCAN, polymorph S6, seeded moments: opposed 2 (some lines and columns)
Crystal: 42 atoms, lattice volume = 1263.890 Å³
Starting moments: Σ|m| = 42 μB on 42 of 42 sites
SCF iter   1: F=-93597.738251 eV  dr2=1.99e1  M=0.000 μB ∫|m|=5.146 μB
SCF iter   2: F=-93605.574968 eV  dr2=6.24e0  M=0.000 μB ∫|m|=3.993 μB
SCF iter  10: F=-93608.221379 eV  dr2=7.61e-6  M=0.000 μB ∫|m|=0.079 μB
SCF iter  18: F=-93608.221598 eV  dr2=2.01e-11  M=0.000 μB ∫|m|=0.000 μB
SCF converged after 18 iterations
Magnetization: 0.0000 μB (180.0000 up, 180.0000 down)
Absolute magnetization: 0.0001 μB (∫|ρ↑−ρ↓|, with the PAW one-centre terms)
E sigma→0 (E₀):  -93608.221598 eV

Our DFT code, spin-polarised r²SCAN, polymorph S7, seeded moments: parallel (some lines and columns)
Crystal: 42 atoms, lattice volume = 1263.099 Å³
Starting moments: Σ|m| = 42 μB on 42 of 42 sites
SCF iter   1: F=-93593.798741 eV  dr2=2.41e1  M=1.068 μB ∫|m|=3.995 μB
SCF iter   2: F=-93606.358356 eV  dr2=5.61e0  M=0.000 μB ∫|m|=2.731 μB
SCF iter   9: F=-93608.221363 eV  dr2=1.56e-5  M=0.000 μB ∫|m|=0.194 μB
SCF iter  17: F=-93608.222231 eV  dr2=2.53e-11  M=0.000 μB ∫|m|=0.000 μB
SCF converged after 17 iterations
Magnetization: 0.0000 μB (180.0000 up, 180.0000 down)
Absolute magnetization: 0.0001 μB (∫|ρ↑−ρ↓|, with the PAW one-centre terms)
E sigma→0 (E₀):  -93608.222231 eV

Our DFT code, spin-polarised r²SCAN, polymorph S7, seeded moments: opposed 1 (some lines and columns)
Crystal: 42 atoms, lattice volume = 1263.099 Å³
Starting moments: Σ|m| = 42 μB on 42 of 42 sites
SCF iter   1: F=-93597.421185 eV  dr2=2.02e1  M=0.000 μB ∫|m|=5.402 μB
SCF iter   2: F=-93605.560374 eV  dr2=6.22e0  M=0.000 μB ∫|m|=4.173 μB
SCF iter  10: F=-93608.222089 eV  dr2=8.04e-6  M=0.000 μB ∫|m|=0.064 μB
SCF iter  18: F=-93608.222231 eV  dr2=2.79e-11  M=0.000 μB ∫|m|=0.000 μB
SCF converged after 18 iterations
Magnetization: 0.0000 μB (180.0000 up, 180.0000 down)
Absolute magnetization: 0.0001 μB (∫|ρ↑−ρ↓|, with the PAW one-centre terms)
E sigma→0 (E₀):  -93608.222231 eV

Our DFT code, spin-polarised r²SCAN, polymorph S7, seeded moments: opposed 2 (some lines and columns)
Crystal: 42 atoms, lattice volume = 1263.099 Å³
Starting moments: Σ|m| = 42 μB on 42 of 42 sites
SCF iter   1: F=-93597.635967 eV  dr2=2.00e1  M=0.000 μB ∫|m|=5.051 μB
SCF iter   2: F=-93605.578443 eV  dr2=6.25e0  M=0.000 μB ∫|m|=3.891 μB
SCF iter  10: F=-93608.222044 eV  dr2=9.85e-6  M=0.000 μB ∫|m|=0.075 μB
SCF iter  18: F=-93608.222231 eV  dr2=1.76e-11  M=0.000 μB ∫|m|=0.000 μB
SCF converged after 18 iterations
Magnetization: 0.0000 μB (180.0000 up, 180.0000 down)
Absolute magnetization: 0.0001 μB (∫|ρ↑−ρ↓|, with the PAW one-centre terms)
E sigma→0 (E₀):  -93608.222231 eV
